# A set of vacancies for F1-6: Ba3Ta4Ga13

Its self-consistent runs, the preliminary ones and those for corrections included. Energies and band edges depend on the cutoff and k-points, and different programs and functionals share no zero
| Program | Functional | Cutoff (eV) | Cell | Å³/atom | k-points | Energy (eV) | Pressure (GPa) | Largest force (eV/Å) |
| --- | --- | --- | --- | --- | --- | --- | --- | --- |
| Our DFT code | r2scan+rvv10 | 500 | Ba6Ta8Ga26 | 21.399 | 6 | −213835.80717 | 0.133 | 0.0483 |
| Our DFT code | r2scan+rvv10 | 500 | Ba6Ta8Ga26 | 21.444 | 24 | −213835.82024 | 0.001 | 0.0080 |
| Our DFT code | r2scan+rvv10 | 500 | Ba6Ta8Ga26 | 21.444 | 40 | −213835.82610 | −0.011 | 0.0139 |
| Our DFT code | r2scan+rvv10 | 500 | Ba11Ta16Ga52 | 21.715 | 7 | −421706.21214 | −0.636 | 0.0149 |
| Our DFT code | r2scan+rvv10 (spin) | 500 | Ba11Ta16Ga52 | 21.715 | 7 | −421706.21214 | −0.636 | 0.0148 |
| Our DFT code | r2scan+rvv10 | 500 | Ba11Ta16Ga52 | 21.715 | 7 | −421706.10552 | −0.477 | 0.0056 |
| Our DFT code | r2scan+rvv10 (spin) | 500 | Ba11Ta16Ga52 | 21.715 | 7 | −421706.10552 | −0.477 | 0.0057 |
| Our DFT code | r2scan+rvv10 | 500 | Ba11Ta16Ga52 | 21.715 | 7 | −421706.20554 | −0.557 | 0.0075 |
| Our DFT code | r2scan+rvv10 (spin) | 500 | Ba11Ta16Ga52 | 21.715 | 7 | −421706.20554 | −0.557 | 0.0075 |
| Our DFT code | r2scan+rvv10 | 500 | Ba6Ta8Ga26 | 21.444 | 116 | −213835.82425 | −0.003 | 0.0235 |
| Our DFT code | r2scan+rvv10 | 500 | Ba6Ta8Ga26 | 21.444 | 24 | −213835.82024 |  |  |
| Our DFT code | r2scan+rvv10 | 500 | Ba6Ta8Ga26 | 21.444 | 13 | −213835.80759 | 0.049 | 0.0494 |
| Our DFT code | r2scan+rvv10 | 500 | Ba11Ta16Ga52 | 21.715 | 58 | −421706.25257 | −0.684 | 0.0451 |
| Our DFT code | r2scan+rvv10 | 500 | Ba11Ta16Ga52 | 21.715 | 58 | −421706.25958 | −0.603 | 0.0366 |
| Our DFT code | r2scan+rvv10 | 500 | Ba11Ta16Ga52 | 21.715 | 58 | −421706.16679 | −0.510 | 0.0504 |
| Our DFT code | r2scan+rvv10 | 500 | Ba12Ta16Ga52 | 21.444 | 7 | −427671.61783 | 0.032 | 0.0090 |
| Our DFT code | r2scan+rvv10 | 500 | Ba12Ta15Ga52 | 21.715 | 7 | −417729.29624 | −0.581 | 0.0106 |
| Our DFT code | r2scan+rvv10 (spin) | 500 | Ba12Ta15Ga52 | 21.715 | 7 | −417729.29624 | −0.581 | 0.0106 |
| Our DFT code | r2scan+rvv10 | 500 | Ba12Ta15Ga52 | 21.715 | 7 | −417729.55634 | −0.615 | 0.0165 |
| Our DFT code | r2scan+rvv10 (spin) | 500 | Ba12Ta15Ga52 | 21.715 | 7 | −417729.55634 | −0.615 | 0.0165 |
| Our DFT code | r2scan+rvv10 | 500 | Ba12Ta15Ga52 | 21.715 | 7 | −417728.56856 | −0.401 | 0.0197 |
| Our DFT code | r2scan+rvv10 (spin) | 500 | Ba12Ta15Ga52 | 21.715 | 7 | −417728.56856 | −0.401 | 0.0197 |
| Our DFT code | r2scan+rvv10 | 500 | Ba12Ta15Ga52 | 21.715 | 58 | −417729.60540 | −0.664 | 0.0514 |
| Our DFT code | r2scan+rvv10 | 500 | Ba12Ta16Ga52 | 21.444 | 7 | −427671.61785 | 0.024 | 0.0154 |
| Our DFT code | r2scan+rvv10 | 500 | Ba12Ta16Ga51 | 21.715 | 7 | −423882.32527 | −0.370 | 0.0123 |
| Our DFT code | r2scan+rvv10 (spin) | 500 | Ba12Ta16Ga51 | 21.715 | 7 | −423882.32527 | −0.370 | 0.0123 |
| Our DFT code | r2scan+rvv10 | 500 | Ba12Ta16Ga51 | 21.715 | 7 | −423881.85935 | −0.039 | 0.0151 |
| Our DFT code | r2scan+rvv10 (spin) | 500 | Ba12Ta16Ga51 | 21.715 | 7 | −423881.85935 | −0.039 | 0.0151 |
| Our DFT code | r2scan+rvv10 | 500 | Ba12Ta16Ga51 | 21.715 | 7 | −423881.85936 | −0.042 | 0.0086 |
| Our DFT code | r2scan+rvv10 (spin) | 500 | Ba12Ta16Ga51 | 21.715 | 7 | −423881.85936 | −0.042 | 0.0086 |
| Our DFT code | r2scan+rvv10 | 500 | Ba12Ta16Ga51 | 21.715 | 58 | −423882.35054 | −0.425 | 0.0477 |
| Our DFT code | r2scan+rvv10 | 500 | Ba12Ta16Ga52 | 21.444 | 7 | −427671.61780 | 0.026 | 0.0091 |
